# Searches of neighbouring compositions: Sr3Sn2Mo7O28

DFT here is VASP in r²SCAN+rVV10. “The potential” is a learned interatomic potential.

SrSnMo4O15, as DFT relaxed it:
P1; a 7.272, b 7.339, c 10.736, α 81.4, β 75.9, γ 80.2
Sr 0.837 0.048 0.840
Sr 0.825 0.353 0.127
Sn 0.199 0.903 0.255
Sn 0.237 0.510 0.504
Mo 0.321 0.984 0.922
Mo 0.701 0.900 0.225
Mo 0.778 0.035 0.505
Mo 0.274 0.016 0.521
Mo 0.811 0.609 0.776
Mo 0.228 0.402 0.222
Mo 0.755 0.525 0.481
Mo 0.333 0.579 0.765
O 0.492 0.127 0.852
O 0.348 0.465 0.909
O 0.687 0.056 0.087
O 0.468 0.391 0.153
O 0.355 0.866 0.075
O 0.739 0.769 0.431
O 0.685 0.684 0.186
O 0.426 0.942 0.327
O 0.048 0.982 0.432
O 0.727 0.107 0.344
O 0.796 0.869 0.646
O 0.275 0.757 0.564
O 0.490 0.036 0.562
O 0.108 0.094 0.651
O 0.305 0.833 0.806
O 0.034 0.663 0.797
O 0.097 0.121 0.949
O 0.108 0.543 0.116
O 0.960 0.877 0.201
O 0.802 0.388 0.862
O 0.252 0.273 0.419
O 0.158 0.184 0.197
O 0.917 0.434 0.350
O 0.536 0.479 0.455
O 0.220 0.625 0.324
O 0.282 0.403 0.682
O 0.768 0.238 0.575
O 0.946 0.527 0.587
O 0.593 0.576 0.681
O 0.652 0.750 0.882
Sr has 7 or 9 O at 2.45–2.91 Å; Sn has 6 O at 2.00–2.10 Å; Mo has 4 to 6 O at 1.66–2.19 Å, not counting any longer bonds.

The relaxation of SrSnMo4O15 on the coarser k-mesh, printed by the script:
step   energy/eV  volume/Å³  force/(eV/Å)  pressure/GPa  cycles
   1  -567.53072     541.96         0.409         1.282       9
   2  -567.49051    552.196        0.4229         0.047      12
   3  -567.57363    546.209        0.1064        -0.504      12
   4  -567.57252    542.037        0.1226         0.189      11
   5  -567.58265    544.052        0.0181         0.114      12

VASP's OSZICAR for SrSnMo4O15, on the final 4×3×3 k-mesh:
       N       E                     dE             d eps       ncg     rms          rms(c)
DAV:   1    -0.568149040061E+03   -0.56815E+03   -0.85795E+00 16144   0.220E+01    0.121E+01
DAV:   2    -0.567700723057E+03    0.44832E+00   -0.17105E+00 14320   0.127E+01    0.701E+00
DAV:   3    -0.567608343363E+03    0.92380E-01   -0.38516E-01 16064   0.658E+00    0.374E+00
DAV:   4    -0.567594888242E+03    0.13455E-01   -0.82657E-02 15464   0.251E+00    0.380E-01
DAV:   5    -0.567596011756E+03   -0.11235E-02   -0.16934E-02 16240   0.766E-01    0.321E-01
DAV:   6    -0.567596150333E+03   -0.13858E-03   -0.20427E-03 15832   0.257E-01    0.227E-01
DAV:   7    -0.567596218703E+03   -0.68370E-04   -0.36067E-04 15440   0.124E-01    0.976E-02
DAV:   8    -0.567596201394E+03    0.17310E-04   -0.47285E-05  8984   0.761E-02    0.309E-02
DAV:   9    -0.567596197972E+03    0.34216E-05   -0.12251E-05  6992   0.534E-02
   1 F= -.56759620E+03 E0= -.56759620E+03  d E =-.116009E-10

Sr2SnMo4O16, as DFT relaxed it:
P-1; a 5.228, b 7.561, c 9.177, α 91.3, β 99.1, γ 108.7
Sr 2i 0.525 0.333 0.159
Sn 1f 0.500 0.000 0.500
Mo 2i 0.102 0.820 0.157
Mo 2i 0.059 0.323 0.434
O 2i 0.898 0.951 0.854
O 2i 0.219 0.512 0.579
O 2i 0.740 0.824 0.518
O 2i 0.285 0.860 0.650
O 2i 0.351 0.795 0.062
O 2i 0.216 0.352 0.916
O 2i 0.196 0.802 0.359
O 2i 0.843 0.585 0.727
Sr has 7 O at 2.49–2.61 Å; Sn has 6 O at 2.01–2.09 Å; Mo has 4 or 5 O at 1.73–2.19 Å, not counting any longer bonds.

The relaxation of Sr2SnMo4O16 on the coarser k-mesh, printed by the script:
step   energy/eV  volume/Å³  force/(eV/Å)  pressure/GPa  cycles
   1  -317.26904     337.27        0.2114         0.978       9
   2  -317.25392    344.057         0.213        -0.104      12
   3   -317.2904    338.124        0.0475        -0.104      12
   4  -317.29099    338.227        0.0108         0.005      12

VASP's OSZICAR for Sr2SnMo4O16, on the final 5×3×3 k-mesh:
       N       E                     dE             d eps       ncg     rms          rms(c)
DAV:   1    -0.317446803877E+03   -0.31745E+03   -0.45353E+00 10512   0.183E+01    0.142E+01
DAV:   2    -0.317289785058E+03    0.15702E+00   -0.60159E-01 10128   0.109E+01    0.812E+00
DAV:   3    -0.317303338111E+03   -0.13553E-01   -0.12515E-01 10448   0.388E+00    0.173E+00
DAV:   4    -0.317291619340E+03    0.11719E-01   -0.35559E-02 10472   0.200E+00    0.351E-01
DAV:   5    -0.317291673122E+03   -0.53782E-04   -0.80352E-03 10224   0.620E-01    0.293E-01
DAV:   6    -0.317291562093E+03    0.11103E-03   -0.87818E-04 10488   0.299E-01    0.183E-01
DAV:   7    -0.317291563212E+03   -0.11194E-05   -0.30324E-04  9912   0.116E-01    0.361E-02
DAV:   8    -0.317291560557E+03    0.26555E-05   -0.56468E-05  8744   0.697E-02
   1 F= -.31729156E+03 E0= -.31729156E+03  d E =-.262438E-39

SrSnMo3O12, as DFT relaxed it:
R3c; a 10.786, b 10.786, c 14.463, α 90.0, β 90.0, γ 120.0
Sr 6a 0.333 0.667 0.425
Sn 6a 0.333 0.667 0.681
Mo 18b 0.039 0.702 0.063
O 18b 0.532 0.170 0.262
O 18b 0.319 0.305 0.279
O 18b 0.137 0.168 0.096
O 18b 0.555 0.666 0.940
Sr has 6 O at 2.41–2.88 Å; Sn has 6 O at 2.04–2.05 Å; Mo has 4 O at 1.70–1.86 Å.

The relaxation of SrSnMo3O12 on the coarser k-mesh, printed by the script:
step   energy/eV  volume/Å³  force/(eV/Å)  pressure/GPa  cycles
   1   -462.6957    486.159        0.1881         0.766       9
   2  -462.67284      478.2        0.2201         1.761      12
   3  -462.71173    486.094        0.0342        -0.098      13
   4  -462.71205    485.753        0.0019         0.023      15

VASP's OSZICAR for SrSnMo3O12, on the final 3×3×3 k-mesh:
       N       E                     dE             d eps       ncg     rms          rms(c)
DAV:   1    -0.462935612083E+03   -0.46294E+03   -0.54604E+00  3728   0.190E+01    0.122E+01
DAV:   2    -0.462724057269E+03    0.21155E+00   -0.12365E+00  4096   0.119E+01    0.823E+00
DAV:   3    -0.462725767753E+03   -0.17105E-02   -0.21711E-01  4040   0.434E+00    0.405E+00
DAV:   4    -0.462714779683E+03    0.10988E-01   -0.56071E-02  4160   0.257E+00    0.774E-01
DAV:   5    -0.462712665755E+03    0.21139E-02   -0.10644E-02  4112   0.108E+00    0.360E-01
DAV:   6    -0.462712917911E+03   -0.25216E-03   -0.21517E-03  4080   0.352E-01    0.275E-01
DAV:   7    -0.462712976851E+03   -0.58940E-04   -0.38059E-04  3832   0.155E-01    0.655E-02
DAV:   8    -0.462712956541E+03    0.20310E-04   -0.48815E-05  2416   0.845E-02    0.173E-02
DAV:   9    -0.462712952281E+03    0.42608E-05   -0.85204E-06  1872   0.381E-02
   1 F= -.46271295E+03 E0= -.46271295E+03  d E =-.298297E-60

Sr2SnMo5O19, as DFT relaxed it:
P1; a 5.108, b 7.914, c 9.650, α 109.1, β 92.2, γ 92.2
Sr 0.878 0.950 0.617
Sr 0.919 0.122 0.079
Sn 0.488 0.475 0.280
Mo 0.437 0.333 0.892
Mo 0.989 0.691 0.171
Mo 0.343 0.775 0.847
Mo 0.897 0.422 0.524
Mo 0.357 0.144 0.396
O 0.495 0.552 0.877
O 0.072 0.556 0.680
O 0.473 0.010 0.492
O 0.274 0.685 0.289
O 0.784 0.482 0.139
O 0.532 0.918 0.994
O 0.192 0.221 0.767
O 0.065 0.693 0.998
O 0.072 0.908 0.842
O 0.509 0.782 0.696
O 0.195 0.379 0.374
O 0.637 0.246 0.306
O 0.773 0.594 0.444
O 0.037 0.185 0.496
O 0.603 0.354 0.584
O 0.229 0.996 0.230
O 0.305 0.338 0.070
O 0.785 0.855 0.257
O 0.705 0.197 0.855
Sr has 7 O at 2.43–2.84 Å; Sn has 6 O at 2.00–2.11 Å; Mo has 4 or 5 O at 1.70–2.14 Å, not counting any longer bonds.

The relaxation of Sr2SnMo5O19 on the coarser k-mesh, printed by the script:
step   energy/eV  volume/Å³  force/(eV/Å)  pressure/GPa  cycles
   1  -369.13711    368.377        0.2717         0.907       9
   2  -369.11673    361.055        0.2931         2.051      12
   3  -369.16545    367.893         0.126        -0.293      13
   4  -369.16722    367.789        0.0263         0.065      11

VASP's OSZICAR for Sr2SnMo5O19, on the final 5×3×3 k-mesh:
       N       E                     dE             d eps       ncg     rms          rms(c)
DAV:   1    -0.369509081735E+03   -0.36951E+03   -0.57681E+00 12042   0.198E+01    0.135E+01
DAV:   2    -0.369216368490E+03    0.29271E+00   -0.14111E+00 11465   0.141E+01    0.748E+00
DAV:   3    -0.369205275096E+03    0.11093E-01   -0.35626E-01 12019   0.661E+00    0.359E+00
DAV:   4    -0.369167276956E+03    0.37998E-01   -0.84748E-02 11564   0.301E+00    0.581E-01
DAV:   5    -0.369166982805E+03    0.29415E-03   -0.19406E-02 12019   0.109E+00    0.270E-01
DAV:   6    -0.369167214781E+03   -0.23198E-03   -0.29478E-03 11756   0.338E-01    0.191E-01
DAV:   7    -0.369167241129E+03   -0.26349E-04   -0.37495E-04 12395   0.170E-01    0.544E-02
DAV:   8    -0.369167235576E+03    0.55533E-05   -0.49185E-05  8209   0.774E-02
   1 F= -.36916724E+03 E0= -.36916724E+03  d E =-.834520E-15

The lowest states of the two searches for Sr2SnMo4O16, in the potential:
group  atoms  Å³/atom  meV/atom
P-1       23    14.66       0.0
P-1       23    14.67       0.0
P-1       46    15.96       4.5
P-1       23    16.14       4.6
P-1       23    16.14       4.6
P-1       23    14.86       4.7
P-1       23    14.86       4.7
P-1       23    15.86       5.8
P-1       23    15.86       5.8
P-1       46    15.36       7.6
P-1       46    16.07       7.8
P-1       23    15.81      14.4

The lowest of them:
P-1; a 5.222, b 7.569, c 9.156, α 91.3, β 99.0, γ 108.8
Sr 2i 0.523 0.331 0.160
Sn 1f 0.500 0.000 0.500
Mo 2i 0.103 0.816 0.159
Mo 2i 0.057 0.321 0.437
O 2i 0.897 0.956 0.854
O 2i 0.220 0.511 0.580
O 2i 0.745 0.827 0.517
O 2i 0.291 0.861 0.650
O 2i 0.352 0.792 0.064
O 2i 0.215 0.354 0.917
O 2i 0.196 0.799 0.362
O 2i 0.846 0.590 0.725
Sr has 7 O at 2.49–2.59 Å; Sn has 6 O at 2.00–2.10 Å; Mo has 4 O at 1.72–1.93 Å.

The lowest states of the two searches for SrSnMo3O12, in the potential:
group  atoms  Å³/atom  meV/atom
R3c       34    14.30       0.0
Cc        34    15.77       7.1
Cc        34    16.97       8.1
P1        34    16.80       8.9
P1        34    15.66       9.7
P1        34    15.48      10.0
P1        17    15.02      11.4
P1        17    15.83      13.5
P1        17    16.01      13.7
P1        34    15.81      14.3
P1        34    17.34      17.1
P1        34    16.70      17.2

The lowest of them:
R3c; a 10.773, b 10.773, c 14.511, α 90.0, β 90.0, γ 120.0
Sr 6a 0.333 0.667 0.422
Sn 6a 0.333 0.667 0.680
Mo 18b 0.040 0.703 0.063
O 18b 0.533 0.170 0.263
O 18b 0.318 0.303 0.280
O 18b 0.135 0.167 0.096
O 18b 0.556 0.665 0.939
Sr has 6 O at 2.42–2.85 Å; Sn has 6 O at 2.03–2.04 Å; Mo has 4 O at 1.70–1.86 Å.

The lowest states of the two searches for Sr2SnMo5O19, in the potential:
group  atoms  Å³/atom  meV/atom
P1        27    13.64       0.0
P1        54    14.73       1.8
P1        54    15.52       2.8
P1        54    15.31       2.8
P1        54    15.36       4.3
P1        54    14.41       4.6
P1        54    15.05       5.0
P1        27    15.50       8.1
P1        27    15.43       8.1
P1        27    14.00      11.2
P1        27    14.83      15.8
P1        27    14.13      18.8

The lowest of them:
P1; a 5.117, b 7.922, c 9.639, α 109.1, β 92.4, γ 92.3
Sr 0.875 0.950 0.618
Sr 0.916 0.127 0.081
Sn 0.488 0.475 0.281
Mo 0.435 0.332 0.893
Mo 0.990 0.686 0.170
Mo 0.341 0.775 0.848
Mo 0.895 0.421 0.522
Mo 0.356 0.147 0.396
O 0.492 0.549 0.876
O 0.071 0.556 0.677
O 0.481 0.011 0.487
O 0.277 0.684 0.287
O 0.782 0.480 0.140
O 0.533 0.915 0.995
O 0.191 0.220 0.769
O 0.066 0.689 0.997
O 0.071 0.908 0.845
O 0.504 0.784 0.697
O 0.196 0.380 0.374
O 0.642 0.250 0.308
O 0.771 0.596 0.444
O 0.039 0.185 0.497
O 0.605 0.356 0.586
O 0.231 0.002 0.229
O 0.305 0.337 0.072
O 0.793 0.853 0.255
O 0.702 0.197 0.856
Sr has 7 O at 2.46–2.78 Å; Sn has 6 O at 2.00–2.10 Å; Mo has 4 or 5 O at 1.70–2.12 Å, not counting any longer bonds.

The lowest states of the two searches for SrSnMo2O9, in the potential:
group  atoms  Å³/atom  meV/atom
Pc        52    13.47       0.0
P1        52    13.53       0.7
Cc        26    13.37       2.8
Pc        26    14.03       6.0
P-1       26    12.90      10.4
P1        52    14.16      12.1
P-1       26    12.58      13.4
Pc        52    13.99      14.5
P-1       26    13.48      17.6
P-1       26    13.48      17.6
P-1       26    13.52      19.6
P1        26    13.52      21.7

The lowest of them:
Pc; a 7.780, b 9.453, c 9.528, α 90.0, β 91.3, γ 90.0
Sr 2a 0.989 0.718 0.472
Sr 2a 0.491 0.177 0.060
Sn 2a 0.987 0.739 0.010
Sn 2a 0.490 0.747 0.012
Mo 2a 0.244 0.525 0.169
Mo 2a 0.726 0.453 0.252
Mo 2a 0.226 0.011 0.299
Mo 2a 0.749 0.080 0.717
O 2a 0.711 0.385 0.079
O 2a 0.728 0.106 0.898
O 2a 0.907 0.362 0.329
O 2a 0.476 0.579 0.147
O 2a 0.772 0.901 0.687
O 2a 0.768 0.631 0.283
O 2a 0.014 0.458 0.598
O 2a 0.550 0.619 0.849
O 2a 0.240 0.703 0.040
O 2a 0.209 0.953 0.620
O 2a 0.209 0.549 0.344
O 2a 0.413 0.888 0.857
O 2a 0.976 0.147 0.699
O 2a 0.258 0.343 0.133
O 2a 0.263 0.162 0.858
O 2a 0.515 0.907 0.156
O 2a 0.049 0.090 0.388
O 2a 0.743 0.204 0.535
Sr has 8 O at 2.51–2.98 Å; Sn has 6 O at 2.00–2.10 Å; Mo has 4 or 5 O at 1.72–2.09 Å, not counting any longer bonds.

The lowest states of the two searches for Sr2Sn2Mo5O21, in the potential:
group  atoms  Å³/atom  meV/atom
P1        30    14.78       0.0
P1        30    14.84       4.6
P1        60    14.75       5.6
P1        30    13.47       9.0
P1        30    14.60      11.0
P1        60    13.96      11.0
P1        60    15.00      11.3
P1        30    14.73      12.0
P1        60    14.17      18.7
P1        30    14.76      19.7
P1        60    13.74      20.5
P1        60    12.90      20.7

The lowest of them:
P1; a 7.404, b 7.741, c 9.197, α 68.9, β 80.7, γ 64.4
Sr 0.452 0.982 0.666
Sr 0.923 0.705 0.974
Sn 0.344 0.951 0.317
Sn 0.803 0.995 0.301
Mo 0.144 0.623 0.575
Mo 0.013 0.162 0.983
Mo 0.570 0.205 0.948
Mo 0.480 0.575 0.126
Mo 0.916 0.308 0.410
O 0.837 0.985 0.084
O 0.584 0.922 0.411
O 0.805 0.123 0.460
O 0.177 0.018 0.872
O 0.282 0.365 0.616
O 0.190 0.181 0.416
O 0.016 0.710 0.396
O 0.434 0.081 0.103
O 0.957 0.689 0.709
O 0.078 0.356 0.963
O 0.446 0.681 0.279
O 0.632 0.065 0.822
O 0.780 0.314 0.875
O 0.391 0.440 0.859
O 0.575 0.701 0.956
O 0.240 0.627 0.089
O 0.285 0.780 0.538
O 0.840 0.422 0.547
O 0.068 0.051 0.212
O 0.834 0.488 0.225
O 0.609 0.299 0.165
Sr has 7 O at 2.45–2.97 Å; Sn has 6 O at 1.95–2.16 Å; Mo has 4 or 5 O at 1.68–2.17 Å, not counting any longer bonds.

The lowest states of the two searches for SrSnMo4O15, in the potential:
group  atoms  Å³/atom  meV/atom
P1        42    12.90       0.0
P1        42    13.34       1.7
P1        42    13.25       2.2
P1        42    13.34       2.4
P1        42    13.26       2.5
P1        21    13.18       3.4
P1        21    12.92      13.2
P1        42    14.20      20.3
P1        21    14.08      20.4
P1        42    12.72      22.9
P1        42    12.62      23.5
P1        42    13.25      23.7

The lowest of them:
P1; a 7.267, b 7.323, c 10.726, α 81.6, β 75.8, γ 80.1
Sr 0.838 0.043 0.841
Sr 0.829 0.347 0.129
Sn 0.201 0.902 0.255
Sn 0.235 0.512 0.503
Mo 0.319 0.986 0.922
Mo 0.703 0.897 0.226
Mo 0.780 0.035 0.504
Mo 0.274 0.015 0.520
Mo 0.810 0.607 0.775
Mo 0.230 0.400 0.223
Mo 0.752 0.527 0.481
Mo 0.332 0.582 0.761
O 0.492 0.128 0.856
O 0.346 0.469 0.905
O 0.688 0.053 0.088
O 0.469 0.388 0.153
O 0.353 0.865 0.075
O 0.737 0.771 0.431
O 0.686 0.682 0.186
O 0.426 0.941 0.327
O 0.051 0.981 0.433
O 0.728 0.108 0.344
O 0.794 0.872 0.645
O 0.276 0.754 0.566
O 0.487 0.038 0.562
O 0.107 0.093 0.650
O 0.305 0.837 0.805
O 0.032 0.667 0.796
O 0.095 0.124 0.950
O 0.110 0.540 0.117
O 0.961 0.875 0.204
O 0.804 0.387 0.860
O 0.250 0.275 0.419
O 0.156 0.182 0.199
O 0.916 0.437 0.350
O 0.535 0.480 0.455
O 0.222 0.626 0.324
O 0.281 0.404 0.680
O 0.769 0.238 0.574
O 0.946 0.529 0.586
O 0.594 0.576 0.680
O 0.651 0.748 0.881
Sr has 8 or 9 O at 2.46–2.92 Å; Sn has 6 O at 1.99–2.10 Å; Mo has 4 to 6 O at 1.66–2.20 Å, not counting any longer bonds.
